# Thermodynamic integration for S3: Cs3ReS3F

Its self-consistent runs, the preliminary ones and those for corrections included. Energies and band edges depend on the cutoff and k-points, and different programs and functionals share no zero
| Program | Functional | Cutoff (eV) | Cell | Å³/atom | k-points | Energy (eV) | Pressure (GPa) | Largest force (eV/Å) |
| --- | --- | --- | --- | --- | --- | --- | --- | --- |
| VASP | r2scan+rvv10 | 600 | Cs6Re2S6F2 | 30.094 | 10 | −342.01054 | 0.020 | 0.0267 |
| VASP | r2scan+rvv10 | 600 | Cs12Re4S12F4 | 38.105 | 3 | −673.61822 | −0.021 | 5.8284 |
| VASP | r2scan+rvv10 | 600 | Cs12Re4S12F4 | 44.748 | 3 | −671.17569 | −1.814 | 5.4797 |
| VASP | r2scan+rvv10 | 600 | Cs12Re4S12F4 | 41.641 | 2 | −672.79374 | −1.149 | 5.3796 |
| VASP | r2scan+rvv10 | 600 | Cs12Re4S12F4 | 32.306 | 3 | −681.49127 | −1.328 | 2.1600 |
| VASP | r2scan+rvv10 | 600 | Cs12Re4S12F4 | 42.870 | 3 | −673.87828 | −0.865 | 4.0887 |
| VASP | r2scan+rvv10 | 600 | Cs12Re4S12F4 | 44.192 | 2 | −672.62669 | −0.107 | 5.6199 |
| VASP | r2scan+rvv10 | 600 | Cs12Re4S12F4 | 33.217 | 3 | −679.23514 | −0.327 | 3.4723 |
| VASP | r2scan+rvv10 | 600 | Cs12Re4S12F4 | 43.084 | 3 | −673.61914 | −1.324 | 4.4192 |
| VASP | r2scan+rvv10 | 600 | Cs12Re4S12F4 | 30.167 | 2 | −681.92155 | 0.327 | 2.6794 |
| VASP | r2scan+rvv10 | 600 | Cs12Re4S12F4 | 34.234 | 3 | −679.69648 | −0.228 | 4.0996 |
| VASP | r2scan+rvv10 | 600 | Cs12Re4S12F4 | 46.152 | 3 | −670.70810 | 0.062 | 9.1712 |
| VASP | r2scan+rvv10 | 600 | Cs12Re4S12F4 | 41.629 | 2 | −675.16386 | −1.428 | 3.4525 |
| VASP | r2scan+rvv10 | 600 | Cs12Re4S12F4 | 39.973 | 3 | −675.84185 | −0.610 | 4.7854 |
| VASP | r2scan+rvv10 | 600 | Cs12Re4S12F4 | 45.826 | 3 | −668.22404 | −0.589 | 7.3665 |
| VASP | r2scan+rvv10 | 600 | Cs12Re4S12F4 | 39.340 | 2 | −674.49237 | −0.817 | 3.3783 |
